# A search for the voltage window for F1-1: TaTi4NbVPS16Cl4

Its self-consistent runs, the preliminary ones and those for corrections included. Energies and band edges depend on the program, functional, cutoff and k-points
| Program | Functional | Cutoff (eV) | Cell | Å³/atom | k-points | Energy (eV) | Pressure (GPa) | Largest force (eV/Å) |
| --- | --- | --- | --- | --- | --- | --- | --- | --- |
| VASP | r2scan+rvv10 (spin) | 500 | Ti2Cl8 | 28.034 | 9 | −94.36588 |  | 0.0853 |
| VASP | r2scan+rvv10 | 600 | Ti2Cl8 | 24.655 | 7 | −94.53747 | 0.004 | 0.0139 |
| VASP | r2scan+rvv10 | 600 | Ti2Cl8 | 24.455 | 8 | −94.53882 | 0.025 | 0.0058 |
| VASP | r2scan+rvv10 | 600 | Ti2Cl8 | 24.455 | 32 | −94.53920 | 0.145 | 0.0052 |
| VASP | r2scan+rvv10 (spin) | 500 | Ti3S6 | 21.595 | 6 | −105.08951 |  | 0.1158 |
| VASP | r2scan+rvv10 | 600 | Ti3S6 | 19.352 | 6 | −105.31166 | 0.054 | 0.0377 |
| VASP | r2scan+rvv10 | 600 | Ti3S6 | 19.280 | 7 | −105.28867 | −0.026 | 0.0031 |
| VASP | r2scan+rvv10 | 600 | Ti3S6 | 19.280 | 28 | −105.34750 | −0.013 | 0.0117 |
| VASP | r2scan+rvv10 (spin) | 500 | Ti6S12 | 19.280 | 17 | −210.60104 |  | 0.0158 |
| VASP | r2scan+rvv10 | 500 | Ti3S6 | 19.280 | 18 | −105.29979 |  | 0.0161 |
| VASP | r2scan+rvv10 | 500 | Ti3S6 | 19.280 | 16 | −105.27755 |  | 0.0159 |
| VASP | r2scan+rvv10 | 600 | Ti3S6 | 19.280 | 19 | −105.35066 | −0.008 | 0.0126 |
| VASP | r2scan+rvv10 (spin) | 500 | Nb2S4Cl4 | 23.502 | 10 | −118.75884 |  | 0.1110 |
| VASP | r2scan+rvv10 | 600 | Nb2S4Cl4 | 21.607 | 8 | −118.87833 | 0.073 | 0.0155 |
| VASP | r2scan+rvv10 | 600 | Nb2S4Cl4 | 21.639 | 9 | −118.87896 | 0.003 | 0.0044 |
| VASP | r2scan+rvv10 | 600 | Nb2S4Cl4 | 21.639 | 33 | −118.87903 | 0.102 | 0.0054 |
| VASP | r2scan+rvv10 (spin) | 500 | Nb2V2S10 | 20.405 | 8 | −175.91942 |  | 0.2350 |
| VASP | r2scan+rvv10 (spin) | 600 | Nb2V2S10 | 18.884 | 13 | −176.15457 | −0.007 | 0.0128 |
| VASP | r2scan+rvv10 (spin) | 600 | Nb2V2S10 | 18.889 | 15 | −176.15540 | −0.040 | 0.0085 |
| VASP | r2scan+rvv10 | 500 | Nb2V2S10 | 18.889 | 33 | −175.39947 |  | 1.0681 |
| VASP | r2scan+rvv10 (spin) | 500 | Nb2V2S10 | 18.889 | 33 | −176.08992 |  | 0.0201 |
| VASP | r2scan+rvv10 (spin) | 500 | Nb2V2S10 | 18.889 | 33 | −175.79476 |  | 0.5242 |
| VASP | r2scan+rvv10 (spin) | 500 | Nb4V4S20 | 18.889 | 18 | −352.17067 |  | 0.0441 |
| VASP | r2scan+rvv10 (spin) | 500 | Nb2V2S10 | 18.889 | 36 | −176.08572 |  | 0.0324 |
| VASP | r2scan+rvv10 (spin) | 500 | Nb4V4S20 | 18.889 | 26 | −351.84801 |  | 0.2507 |
| VASP | r2scan+rvv10 (spin) | 500 | Nb2V2S10 | 18.889 | 35 | −176.08555 |  | 0.0503 |
| VASP | r2scan+rvv10 (spin) | 600 | Nb2V2S10 | 18.889 | 59 | −176.15480 | 0.076 | 0.0298 |
| VASP | r2scan+rvv10 (spin) | 500 | Nb2V2S10 | 20.405 | 28 | −175.94203 |  | 0.1855 |
| VASP | r2scan+rvv10 (spin) | 500 | Nb2V2S10 | 20.405 | 28 | −175.63073 |  | 0.4556 |
| VASP | r2scan+rvv10 (spin) | 500 | Nb4V4S20 | 20.405 | 18 | −351.88545 |  | 0.1936 |
| VASP | r2scan+rvv10 (spin) | 500 | Nb2V2S10 | 20.405 | 33 | −175.94177 |  | 0.1840 |
| VASP | r2scan+rvv10 (spin) | 600 | Nb4V4S20 | 18.891 | 8 | −352.28201 | −0.032 | 0.0082 |
| VASP | r2scan+rvv10 (spin) | 600 | Nb4V4S20 | 18.885 | 8 | −352.31243 | −0.002 | 0.0148 |
| VASP | r2scan+rvv10 (spin) | 500 | V2P2S6 | 20.346 | 10 | −103.62378 |  | 0.2263 |
| VASP | r2scan+rvv10 (spin) | 600 | V2P2S6 | 19.805 | 10 | −103.69719 | 0.000 | 0.0061 |
| VASP | r2scan+rvv10 (spin) | 600 | V2P2S6 | 19.805 | 44 | −103.69806 | 0.100 | 0.0073 |
| VASP | r2scan+rvv10 | 500 | V2P2S6 | 19.805 | 17 | −101.45623 |  | 0.7284 |
| VASP | r2scan+rvv10 (spin) | 500 | V2P2S6 | 19.805 | 17 | −103.65686 |  | 0.0087 |
| VASP | r2scan+rvv10 (spin) | 500 | V2P2S6 | 19.805 | 17 | −104.18101 |  | 0.1126 |
| VASP | r2scan+rvv10 (spin) | 500 | V4P4S12 | 19.805 | 14 | −207.72068 |  | 0.5728 |
| VASP | r2scan+rvv10 (spin) | 500 | V2P2S6 | 19.805 | 24 | −103.65678 |  | 0.0090 |
| VASP | r2scan+rvv10 (spin) | 500 | V4P4S12 | 19.805 | 12 | −208.36207 |  | 0.1110 |
| VASP | r2scan+rvv10 (spin) | 500 | V2P2S6 | 19.805 | 22 | −103.65697 |  | 0.0096 |
| VASP | r2scan+rvv10 (spin) | 500 | V4P4S12 | 19.805 | 14 | −208.04092 |  | 0.5466 |
| VASP | r2scan+rvv10 (spin) | 500 | V4P4S12 | 19.805 | 14 | −208.03536 |  | 0.5496 |
| VASP | r2scan+rvv10 (spin) | 600 | V2P2S6 | 19.264 | 10 | −104.25481 | −0.041 | 0.0178 |
| VASP | r2scan+rvv10 (spin) | 600 | V2P2S6 | 19.264 | 33 | −104.25975 | 0.074 | 0.0176 |
| VASP | r2scan+rvv10 (spin) | 500 | Ta2V1S6 | 22.249 | 9 | −174.69123 |  | 0.1592 |
| VASP | r2scan+rvv10 (spin) | 600 | Ta2V1S6 | 19.969 | 20 | −174.85514 | 0.009 | 0.0176 |
| VASP | r2scan+rvv10 (spin) | 600 | Ta2V1S6 | 19.936 | 20 | −174.85519 | 0.003 | 0.0058 |
| VASP | r2scan+rvv10 | 500 | Ta2V1S6 | 19.936 | 50 | −174.31812 |  | 0.5419 |
| VASP | r2scan+rvv10 (spin) | 500 | Ta2V1S6 | 19.936 | 50 | −174.81921 |  | 0.0249 |
| VASP | r2scan+rvv10 (spin) | 500 | Ta4V2S12 | 19.936 | 42 | −349.77271 |  | 0.2941 |
| VASP | r2scan+rvv10 (spin) | 500 | Ta2V1S6 | 19.936 | 51 | −174.81839 |  | 0.0118 |
| VASP | r2scan+rvv10 (spin) | 600 | Ta4V2S12 | 20.052 | 19 | −349.87633 | 0.020 | 0.0161 |
| VASP | r2scan+rvv10 (spin) | 600 | Ta4V2S12 | 20.052 | 76 | −349.87175 | 0.092 | 0.0245 |
| VASP | r2scan+rvv10 (spin) | 500 | Ta2V1S6 | 22.249 | 40 | −174.67750 |  | 0.0907 |
| VASP | r2scan+rvv10 (spin) | 500 | Ta4V2S12 | 22.249 | 32 | −349.52177 |  | 0.1508 |
| VASP | r2scan+rvv10 (spin) | 500 | Ta2V1S6 | 22.249 | 40 | −174.67649 |  | 0.1033 |
| VASP | r2scan+rvv10 (spin) | 500 | Ti4Cl16 | 32.491 | 6 | −188.58104 |  | 0.0439 |
| VASP | r2scan+rvv10 | 600 | Ti4Cl16 | 28.611 | 4 | −188.85049 | −0.005 | 0.0056 |
| VASP | r2scan+rvv10 | 600 | Ti4Cl16 | 28.611 | 15 | −188.84979 | 0.090 | 0.0081 |
| VASP | r2scan+rvv10 (spin) | 500 | Li1Cl1 | 16.998 | 10 | −14.03082 |  | 0.0000 |
| VASP | r2scan+rvv10 | 600 | Li1Cl1 | 16.451 | 10 | −14.03993 | −0.006 | 0.0000 |
| VASP | r2scan+rvv10 | 600 | Li1Cl1 | 16.451 | 35 | −14.04104 | 0.012 | 0.0000 |
| VASP | r2scan+rvv10 (spin) | 500 | Ta1Li1Cl6 | 23.533 | 6 | −103.31903 |  | 0.1398 |
| VASP | r2scan+rvv10 | 600 | Ta1Li1Cl6 | 23.813 | 4 | −103.34665 | 0.016 | 0.0060 |
| VASP | r2scan+rvv10 | 600 | Ta1Li1Cl6 | 23.813 | 19 | −103.34628 | 0.105 | 0.0061 |
| VASP | r2scan+rvv10 (spin) | 500 | Ta6S18 | 19.998 | 6 | −467.97024 |  | 0.2123 |
| VASP | r2scan+rvv10 (spin) | 600 | Ta6S18 | 18.725 | 9 | −468.36986 | 0.002 | 0.0241 |
| VASP | r2scan+rvv10 (spin) | 500 | Ta6S18 | 18.725 | 21 | −468.32759 |  | 0.0440 |
| VASP | r2scan+rvv10 | 500 | Ta6S18 | 18.725 | 21 | −468.32757 |  | 0.0440 |
| VASP | r2scan+rvv10 | 600 | Ta6S18 | 18.725 | 36 | −468.37757 | 0.077 | 0.0368 |
| VASP | r2scan+rvv10 (spin) | 500 | Ti2S6 | 19.805 | 14 | −85.95747 |  | 0.0909 |
| VASP | r2scan+rvv10 | 600 | Ti2S6 | 18.596 | 14 | −86.06766 | −0.026 | 0.0049 |
| VASP | r2scan+rvv10 | 600 | Ti2S6 | 18.558 | 14 | −86.06762 | 0.026 | 0.0056 |
| VASP | r2scan+rvv10 | 600 | Ti2S6 | 18.558 | 50 | −86.07681 | 0.123 | 0.0159 |
| VASP | r2scan+rvv10 (spin) | 500 | Ti2S6 | 18.558 | 25 | −86.04635 |  | 0.0165 |
| VASP | r2scan+rvv10 | 500 | Ti2S6 | 18.558 | 25 | −86.04635 |  | 0.0165 |
| VASP | r2scan+rvv10 | 600 | Ti2S6 | 18.558 | 48 | −86.07672 | 0.124 | 0.0148 |
| VASP | r2scan+rvv10 (spin) | 500 | Ta4S16V4 | 22.064 | 5 | −418.58232 |  | 0.2685 |
| VASP | r2scan+rvv10 (spin) | 600 | Ta4S16V4 | 19.761 | 9 | −419.15818 | −0.003 | 0.0054 |
| VASP | r2scan+rvv10 (spin) | 600 | Ta4S16V4 | 19.733 | 9 | −419.15832 | 0.001 | 0.0052 |
| VASP | r2scan+rvv10 | 500 | Ta4S16V4 | 19.733 | 19 | −417.65671 |  | 0.7222 |
| VASP | r2scan+rvv10 (spin) | 500 | Ta4S16V4 | 19.733 | 19 | −419.06342 |  | 0.0307 |
| VASP | r2scan+rvv10 (spin) | 500 | Ta4S16V4 | 19.733 | 19 | −418.55985 |  | 0.6420 |
| VASP | r2scan+rvv10 (spin) | 500 | Ta4S16V4 | 19.733 | 19 | −419.04744 |  | 0.0245 |
| VASP | r2scan+rvv10 (spin) | 500 | Ta4S16V4 | 19.733 | 19 | −418.55882 |  | 0.6495 |
| VASP | r2scan+rvv10 (spin) | 600 | Ta4S16V4 | 19.368 | 9 | −418.85424 | −0.037 | 0.0306 |
| VASP | r2scan+rvv10 (spin) | 600 | Ta4S16V4 | 19.733 | 28 | −419.15891 | 0.092 | 0.0332 |
| VASP | r2scan+rvv10 (spin) | 600 | Ta4S16V4 | 19.368 | 28 | −418.84732 | 0.057 | 0.0860 |
| VASP | r2scan+rvv10 (spin) | 500 | Ta4S16V4 | 22.064 | 18 | −418.59767 |  | 0.2623 |
| VASP | r2scan+rvv10 (spin) | 500 | Ta4S16V4 | 22.064 | 18 | −417.91360 |  | 0.6633 |
| VASP | r2scan+rvv10 (spin) | 500 | Ta4S16V4 | 22.064 | 18 | −418.58897 |  | 0.2612 |
| VASP | r2scan+rvv10 (spin) | 500 | Ta4S16V4 | 22.064 | 18 | −417.91712 |  | 0.6762 |
| VASP | r2scan+rvv10 (spin) | 500 | P4S12V2Li2 | 22.289 | 7 | −183.82642 |  | 0.1997 |
| VASP | r2scan+rvv10 (spin) | 600 | P4S12V2Li2 | 19.804 | 7 | −184.19179 | −0.045 | 0.0109 |
| VASP | r2scan+rvv10 (spin) | 600 | P4S12V2Li2 | 19.751 | 11 | −184.19842 | 0.007 | 0.0030 |
| VASP | r2scan+rvv10 (spin) | 600 | P4S12V2Li2 | 19.751 | 28 | −184.20061 | 0.091 | 0.0140 |
| VASP | r2scan+rvv10 | 500 | P4S12V2Li2 | 19.751 | 24 | −182.90373 |  | 0.5073 |
| VASP | r2scan+rvv10 (spin) | 500 | P4S12V2Li2 | 19.751 | 24 | −184.13891 |  | 0.0143 |
| VASP | r2scan+rvv10 (spin) | 500 | P4S12V2Li2 | 19.751 | 24 | −184.21443 |  | 0.6848 |
| VASP | r2scan+rvv10 (spin) | 500 | P8S24V4Li4 | 19.751 | 17 | −368.26838 |  | 0.0090 |
| VASP | r2scan+rvv10 (spin) | 500 | P4S12V2Li2 | 19.751 | 32 | −184.13885 |  | 0.0178 |
| VASP | r2scan+rvv10 (spin) | 500 | P8S24V4Li4 | 19.751 | 16 | −368.42924 |  | 0.6774 |
| VASP | r2scan+rvv10 (spin) | 600 | P4S12V2Li2 | 19.882 | 7 | −184.39189 | 0.051 | 0.0258 |
| VASP | r2scan+rvv10 (spin) | 600 | P4S12V2Li2 | 19.882 | 21 | −184.39443 | 0.130 | 0.0297 |
| VASP | r2scan+rvv10 (spin) | 500 | P4S12V2Li2 | 22.289 | 21 | −183.83184 |  | 0.2055 |
| VASP | r2scan+rvv10 (spin) | 500 | P4S12V2Li2 | 22.289 | 21 | −183.88083 |  | 0.7527 |
| VASP | r2scan+rvv10 (spin) | 500 | P8S24V4Li4 | 22.289 | 14 | −367.65586 |  | 0.2055 |
| VASP | r2scan+rvv10 (spin) | 500 | P4S12V2Li2 | 22.289 | 26 | −183.83214 |  | 0.2057 |
| VASP | r2scan+rvv10 (spin) | 500 | Cl6Ti1V1 | 28.290 | 7 | −79.64186 |  | 0.0710 |
| VASP | r2scan+rvv10 (spin) | 600 | Cl6Ti1V1 | 23.945 | 7 | −79.84119 | −0.006 | 0.0009 |
| VASP | r2scan+rvv10 (spin) | 600 | Cl6Ti1V1 | 23.866 | 7 | −79.84157 | 0.007 | 0.0018 |
| VASP | r2scan+rvv10 (spin) | 600 | Cl6Ti1V1 | 23.866 | 33 | −79.81885 | 0.157 | 0.0266 |
| VASP | r2scan+rvv10 | 500 | Cl6Ti1V1 | 23.866 | 13 | −78.25938 |  | 0.3392 |
| VASP | r2scan+rvv10 (spin) | 500 | Cl6Ti1V1 | 23.866 | 13 | −79.76271 |  | 0.0584 |
| VASP | r2scan+rvv10 (spin) | 500 | Cl6Ti1V1 | 23.866 | 13 | −79.76272 |  | 0.0584 |
| VASP | r2scan+rvv10 (spin) | 500 | Cl12Ti2V2 | 23.866 | 14 | −159.61987 |  | 0.0670 |
| VASP | r2scan+rvv10 (spin) | 500 | Cl12Ti2V2 | 23.866 | 8 | −159.62180 |  | 0.0640 |
| VASP | r2scan+rvv10 (spin) | 600 | Cl12Ti2V2 | 23.866 | 12 | −159.71203 | −0.132 | 0.0612 |
| VASP | r2scan+rvv10 (spin) | 500 | Cl6Ti1V1 | 28.290 | 14 | −79.62563 |  | 0.0601 |
| VASP | r2scan+rvv10 (spin) | 500 | Cl12Ti2V2 | 28.290 | 17 | −159.31275 |  | 0.0179 |
| VASP | r2scan+rvv10 (spin) | 500 | Cl6Ti1V1 | 28.290 | 18 | −79.61534 |  | 0.0318 |
| VASP | r2scan+rvv10 (spin) | 500 | Nb4P8S32 | 26.073 | 5 | −447.73576 |  | 0.1756 |
| VASP | r2scan+rvv10 | 600 | Nb4P8S32 | 24.089 | 3 | −448.13967 | 0.031 | 0.0036 |
| VASP | r2scan+rvv10 | 600 | Nb4P8S32 | 24.089 | 8 | −448.17746 | 0.079 | 0.0077 |
| VASP | r2scan+rvv10 (spin) | 500 | Ta1Ti2S6 | 20.943 | 7 | −140.14082 |  | 0.0747 |
| VASP | r2scan+rvv10 (spin) | 600 | Ta1Ti2S6 | 19.368 | 13 | −140.27332 | 0.020 | 0.0014 |
| VASP | r2scan+rvv10 (spin) | 600 | Ta1Ti2S6 | 19.387 | 13 | −140.27343 | −0.000 | 0.0006 |
| VASP | r2scan+rvv10 | 500 | Ta1Ti2S6 | 19.387 | 24 | −140.26951 |  | 0.0340 |
| VASP | r2scan+rvv10 (spin) | 500 | Ta1Ti2S6 | 19.387 | 24 | −140.26952 |  | 0.0343 |
| VASP | r2scan+rvv10 (spin) | 500 | Ta1Ti2S6 | 19.387 | 24 | −140.26952 |  | 0.0336 |
| VASP | r2scan+rvv10 (spin) | 500 | Ta1Ti2S6 | 19.387 | 24 | −140.26952 |  | 0.0344 |
| VASP | r2scan+rvv10 (spin) | 500 | Ta2Ti4S12 | 19.387 | 12 | −280.53829 |  | 0.0341 |
| VASP | r2scan+rvv10 (spin) | 500 | Ta1Ti2S6 | 19.384 | 24 | −140.21348 |  | 0.1468 |
| VASP | r2scan+rvv10 (spin) | 500 | Ta1Ti2S6 | 19.387 | 13 | −140.23850 |  | 0.0026 |
| VASP | r2scan+rvv10 (spin) | 500 | Ta1Ti2S6 | 19.384 | 24 | −140.21165 |  | 0.1339 |
| VASP | r2scan+rvv10 (spin) | 500 | Ta1Ti2S6 | 19.384 | 24 | −140.20504 |  | 0.1584 |
| VASP | r2scan+rvv10 (spin) | 500 | Ta1Ti2S6 | 19.384 | 24 | −140.20532 |  | 0.1411 |
| VASP | r2scan+rvv10 (spin) | 600 | Ta1Ti2S6 | 19.387 | 44 | −140.30569 | −0.044 | 0.0268 |
| VASP | r2scan+rvv10 (spin) | 600 | Ta1Ti2S6 | 19.387 | 44 | −140.30569 | −0.045 | 0.0266 |
